# Thermal expansion and heat capacity: Sr5Ge2Cl2, polymorph S9

The nominal charges in Sr5Ge2Cl2 are Sr +2, Ge -4 and Cl -1.

Thermal expansion and heat capacity of polymorph S9, from harmonic phonons in the learned potential
| At 300 K | Value | Error bar | The bar covers |
| --- | --- | --- | --- |
| Volume expansion, first order (10⁻⁶/K) | 70.1 | ±20.0 | supercell, mesh and strain; the two theories |
| Grüneisen parameter, αBV/Cv | 1.58 | ±0.46 | supercell, mesh and strain; the two theories |
| Cp (J/(K mol of atoms)) | 25.13 | ±0.51 | supercell, mesh and strain; the expansion's bar |
| Vibrational entropy (J/(K mol of atoms)) | 42.85 | ±0.01 | supercell, mesh and strain |
| Static bulk modulus (GPa) | 29.5 | ±0.1 | supercell, mesh and strain |
| Cp (J/(g K)) | 0.346 | ±0.007 | supercell, mesh and strain; the expansion's bar |
| Debye temperature of the hot limit, from the mean square frequency (K) | 224 | not calculated | nothing |

Linear expansion of S9 at 300 K, to first order (10⁻⁶/K)
| Run | Along a | Along b | Along c | Least principal value | Middle | Greatest |
| --- | --- | --- | --- | --- | --- | --- |
| Main | 31.6 | 14.4 | 22.7 | 14.4 | 21.1 | 34.5 |
| Repeated with other settings | 32.2 | 14.0 | 24.2 | 14.0 | 19.0 | 40.0 |

Against temperature
| T (K) | Volume expansion, first order (10⁻⁶/K) | Volume expansion, quasi-harmonic over volume (10⁻⁶/K) | Cp, first order (J/(g K)) | Bulk modulus, quasi-harmonic over volume (GPa) |
| --- | --- | --- | --- | --- |
| 100 | 58.8 | 65.4 | 0.275 | 28.0 |
| 200 | 68.0 | none | 0.330 | none |
| 300 | 70.1 | none | 0.346 | none |
| 400 | 70.8 | none | 0.354 | none |
| 600 | 71.4 | none | 0.365 | none |

Sources of the error bar on the first-order volume expansion of S9, added in quadrature
| Source | Arithmetic | Change (10⁻⁶/K) |
| --- | --- | --- |
| supercell, mesh and strain | 73.00 − 70.08 | 2.92 |
| the two theories | (65.38 − 58.78) × 300/100 | 19.80 |

Limits and warnings
No bar covers anharmonicity beyond the quasi-harmonic level or the functional's error.
In S9 54% of the rms force at 600 K isn't harmonic, so its values at that temperature and above are rough.
For Cl in S9 42% of the rms force isn't harmonic at 300 K, so that element's motion is rough from there.
No separate long-range electric term is added to the phonons, so the splitting of longitudinal from transverse optical modes is missing at Γ and rough near it.
Values above room temperature assume that the phase survives.

Wall time and hardware
The relaxation and the phonons at rest, under strain and at each volume, with their tests, in the learned potential, for S9 (54 atoms in the cell): 312 s on one H100 and 20 CPU cores, both shared with up to five other calculations.
